# Inelastic neutron scattering: SrCoCu3O4, polymorph S185

The nominal charges in SrCoCu3O4 are Sr +2, Co +3, Cu +1 and O -2.

Inelastic neutron scattering of polymorph S185: peaks of a powder's coherent one-phonon spectrum at 20 K, from the learned potential's phonons, averaged over Q from 2 to 10 1/Å
A peak is a bin, 1.19 meV wide, that stands over three combined standard errors above the dip between it and any higher one. The search starts after the first bin that lies wholly above 0.1 THz, and at most the ten highest are listed.
| Energy (meV) | THz | S (fm² per meV and atom) | Standard error of S over ten batches of directions |
| --- | --- | --- | --- |
| 4.2 | 1.01 | 0.2228 | ±0.0074 |
| 12.5 | 3.03 | 0.1939 | ±0.0046 |
| 19.7 | 4.76 | 0.0776 | ±0.0019 |
| 22.1 | 5.34 | 0.0605 | ±0.0017 |
| 25.7 | 6.20 | 0.0476 | ±0.0015 |
| 31.6 | 7.65 | 0.0542 | ±0.0015 |
| 34.0 | 8.22 | 0.0406 | ±0.0009 |
| 40.0 | 9.67 | 0.0379 | ±0.0010 |
| 48.3 | 11.68 | 0.0449 | ±0.0007 |
| 54.3 | 13.13 | 0.0501 | ±0.0010 |

Limits and warnings
The bars cover the sampling alone. Incoherent scattering, absorption, scattering by several phonons and the modes' widths are left out, as is which Q and E an instrument can reach.
For Co in S185 42% of the rms force isn't harmonic at 600 K, so that element's motion is rough from there.
No separate long-range electric term is added to the phonons, so the splitting of longitudinal from transverse optical modes is missing at Γ and rough near it.
The potential has no spins, and magnetic scattering is left out.

Wall time and hardware
The phonons, the pair distributions and the neutron spectra together, in the learned potential, for S185 (18 atoms in the cell): 26 s on one H100 and 20 CPU cores, both shared with up to five other calculations.
